# Thermal expansion and heat capacity: Si3Ge3C10Se2S2N20F20, polymorph S4

The nominal charges in Si3Ge3C10Se2S2N20F20 are Si +4, Ge +4, C +4, Se +4, S +4, N -3 and F -1.

The phonons here are calculated in the learned interatomic potential that was used for the structure search.

## Polymorph S4

The structure (P1, 60 atoms) was taken from DFT and relaxed again in the learned potential, since phonons need a structure at rest in the forces that are used. Its volume went from 17.035 to 17.955 Å³ per atom, a change of 5.4%, and the furthest that an atom moved within the cell was 0.227 Å. The conventional cell is then a = 6.480, b = 8.549 and c = 19.911 Å, with α = 91.9°, β = 92.0° and γ = 102.0°.

The force constants come from moving each of the 60 atoms of the primitive cell by ±0.02 Å along three axes, in a supercell of 2520 atoms whose shortest repeat is 37.1 Å. On a mesh of 10×8×4 wave vectors, which avoids Γ, the frequencies reach 70.96 THz and average 13.90 THz. As interpolated, the lowest is imaginary, at 0.40i THz, and the 0.92% of the modes that are imaginary or under 0.1 THz are left out of every sum.

The softest interpolated modes were calculated again in supercells that hold their wave vectors, which are given in the conventional cell's reciprocal axes.

| q | Atoms in the supercell | Lowest mode as interpolated (THz) | Calculated directly (THz) |
| --- | --- | --- | --- |
| (1/2, 1/2, 0) | 120 | 0.41i | 0.38i |

The harmonic modes give the following.

| T (K) | Heat capacity at a fixed cell (J/(K mol of atoms)) | Vibrational entropy (J/(K mol of atoms)) |
| --- | --- | --- |
| 50 | 8.26 | 7.12 |
| 100 | 12.04 | 14.16 |
| 150 | 14.22 | 19.49 |
| 200 | 15.76 | 23.80 |
| 250 | 16.95 | 27.45 |
| 300 | 17.91 | 30.63 |
| 350 | 18.70 | 33.45 |
| 400 | 19.36 | 35.99 |
| 450 | 19.92 | 38.31 |
| 500 | 20.40 | 40.43 |
| 600 | 21.16 | 44.22 |
| 700 | 21.75 | 47.53 |
| 800 | 22.22 | 50.46 |
| 900 | 22.59 | 53.10 |
| 1000 | 22.89 | 55.50 |

As a test, six supercells were drawn from the harmonic phonons' own distribution of displacements, with zero-point motion. This is the rms force that the harmonic constants miss in them, as a share of the whole, at the first of 100, 300 and 600 K where it passes 40%. The test's supercell is smaller than the phonons', and has harmonic constants of its own. A large share need not shift an element's mean frequency much.

| T (K) | All atoms of S4 | C | N | F | Si | S | Ge | Se |
| --- | --- | --- | --- | --- | --- | --- | --- | --- |
| 100 | 94% | 19% | 100% | 39% | 25% | 26% | 24% | 22% |

Polymorph S4's thermal expansion couldn't be calculated. To first order, warming to 300 K would strain it by −18.6% in the mean and 144.6% along one direction, and that theory is used only up to 1.7% and 3%. On the 10×8×4 mesh that gives the expansion, which can miss softer modes between its points, its lowest interpolated branch reaches 0.40i THz, and so soft a branch can make the strains from warming far too large. For these phonons DFT's structure of S4 was relaxed afresh in the learned potential, which changed it by 5.4% in volume and up to 0.23 Å in an atom's place. The phonons are those of the result, which can differ from the search's structure too. With the force constants interpolated between the supercell's own wave vectors, S4 has imaginary modes down to 0.41i THz, which are left out of any sum that meets them. At q = (1/2, 1/2, 0) in the conventional cell's reciprocal axes, interpolation gives 0.41i THz, and a supercell that holds that wave vector gives 0.38i THz. So the structure may distort when cold, and values that hang on the lowest modes are unsure. In S4 94% of the rms force at 100 K isn't harmonic, so its values at that temperature and above are rough. No separate long-range electric term is added to the phonons, so the splitting of longitudinal from transverse optical modes is missing at Γ and rough near it. Values above room temperature assume that the phase survives.


Relaxed in the learned potential, S4 has the same structure as S7, with no atom over 0.01 Å from its counterpart. So these values
  are that one structure's, and can't tell those polymorphs apart.